# Carrier masses: KSe5Br3N4O3, polymorph S4

The nominal charges in KSe5Br3N4O3 are K +1, Se +4, Br -1, N -3 and O -2.

Band edges (VASP, r²SCAN without spin–orbit coupling; interpolated by BoltzTraP2)
| State | Share that it stands for at 300 K | k-points | Valence top (eV) | Conduction bottom (eV) | Gap (eV) | Fit's miss at held-out points (meV) |
| --- | --- | --- | --- | --- | --- | --- |
| S4 | 1.00 | 76 | 0.319 | 1.858 | 1.539 | 0.1 |

Effective masses at 300 K and a net doping of 10¹⁷ per cm³, in mₑ (BoltzTraP2; the conductivity mass is the harmonic mean of three perpendicular axes; k and [u v w], a lattice direction within 8°, refer to the cell that was run, which may be oblique and unlike the conventional one, and directions in round brackets are Cartesian in its frame; ± is the largest change with a tenth of the k-points left out)
| State | Carriers | Edge's character in the run that relaxed the cell | Edge at k | Valleys there, with spin | Band's width (eV) | Conductivity mass | Lightest | Heaviest | Density-of-states mass |
| --- | --- | --- | --- | --- | --- | --- | --- | --- | --- |
| S4 | holes | Se p 82%, Br p 14% | (0.5, 0.5, 0.5) | 2 | 0.08 | 19.5 ± 0.1 | 6.8 along [1 0 0] | over 30 along [0 1 0] | 11 |
| S4 | electrons | Se p 52%, Br p 28% | (0.5, 0, 0.5) | 2 | 0.10 | 6.85 ± 0.07 | 3.2 along [0 −1 1] | over 30 along [2 1 1] | 5.8 |

The undoped crystal, with the gap for atoms at rest widened by 1.72 eV, as the dielectric-dependent hybrid of r²SCAN widens it
| State | T (K) | Gap (eV) | N_c (per cm³) | N_v (per cm³) | Carriers of each kind (per cm³) |
| --- | --- | --- | --- | --- | --- |
| S4 | 300 | 3.26 | 3.5×10²⁰ | 8.9×10²⁰ | 2.3×10⁻⁷ |
| S4 | 600 | 3.26 | 8.4×10²⁰ | 1.4×10²¹ | 2.2×10⁷ |
| S4 | 900 | 3.26 | 1.2×10²¹ | 1.6×10²¹ | 1.0×10¹² |

No mobility from the Boltzmann equation
For holes: The holes' conductivity mass is over 3 electron masses, so they would go only about an atomic spacing between collisions, and band transport doesn't describe them.
For electrons: The electrons' conductivity mass is over 3 electron masses, so they would go only about an atomic spacing between collisions, and band transport doesn't describe them.

Wall time and hardware
VASP, r²SCAN, the density and the bands at 76 k-points, with their fit; 32 atoms; 2458 s on 16 CPUs (AMD EPYC)
BoltzTraP2, four fits of the bands with their transport sums; 32 atoms; 11 s on 4 CPUs (AMD EPYC)
BoltzTraP2, one fit with the sums for the Hall factor; 32 atoms; 3 s on 16 CPUs (AMD EPYC)
